# A search for the first decomposition for S38: Ag4B2OF8

Its self-consistent runs, the preliminary ones and those for corrections included. Energies and band edges depend on the cutoff and k-points, and different programs and functionals share no zero
| Program | Functional | Cutoff (eV) | Cell | Å³/atom | k-points | Energy (eV) | Pressure (GPa) | Largest force (eV/Å) |
| --- | --- | --- | --- | --- | --- | --- | --- | --- |
| VASP | r2scan+rvv10 (spin) | 500 | Ag2F1 | 14.834 | 24 | −42.90805 |  | 0.1391 |
| VASP | r2scan+rvv10 | 600 | Ag2F1 | 14.563 | 28 | −42.88066 | 0.032 | 0.0129 |
| VASP | r2scan+rvv10 (spin) | 500 | Ag2F1 | 14.563 | 69 | −42.87838 |  | 0.0071 |
| VASP | r2scan+rvv10 | 500 | Ag2F1 | 14.563 | 69 | −42.87837 |  | 0.0102 |
| VASP | r2scan+rvv10 (spin) | 500 | Ag2F1 | 14.563 | 69 | −42.87837 |  | 0.0152 |
| VASP | r2scan+rvv10 (spin) | 500 | Ag4F2 | 14.563 | 92 | −85.75259 |  | 0.0108 |
| VASP | r2scan+rvv10 | 600 | Ag2F1 | 14.563 | 303 | −42.91054 | −0.033 | 0.0083 |
| VASP | r2scan+rvv10 (spin) | 500 | Ag4O4 | 13.552 | 18 | −99.57934 |  | 0.1103 |
| VASP | r2scan+rvv10 | 600 | Ag4O4 | 13.213 | 18 | −99.66034 | 0.028 | 0.0141 |
| VASP | r2scan+rvv10 | 600 | Ag4O4 | 13.213 | 82 | −99.67556 | 0.003 | 0.0161 |
| VASP | r2scan+rvv10 | 600 | Ag4O4 | 13.213 | 56 | −99.67621 | −0.004 | 0.0181 |
| VASP | r2scan+rvv10 (spin) | 500 | Ag4B4F16 | 11.825 | 10 | −209.75626 |  | 0.1112 |
| VASP | r2scan+rvv10 | 600 | Ag4B4F16 | 11.425 | 6 | −209.84286 | −0.030 | 0.0117 |
| VASP | r2scan+rvv10 | 600 | Ag4B4F16 | 11.425 | 24 | −209.84324 | −0.037 | 0.0128 |
| VASP | r2scan+rvv10 (spin) | 500 | Ag6B12O24 | 9.866 | 8 | −419.52337 |  | 0.3338 |
| VASP | r2scan+rvv10 (spin) | 600 | Ag6B12O24 | 9.762 | 8 | −419.65868 | 0.038 | 0.0097 |
| VASP | r2scan+rvv10 (spin) | 600 | Ag6B12O24 | 9.762 | 21 | −419.65899 | 0.009 | 0.0100 |
| VASP | r2scan+rvv10 | 500 | Ag6B12O24 | 9.762 | 8 | −418.48163 |  | 0.2066 |
| VASP | r2scan+rvv10 (spin) | 500 | Ag6B12O24 | 9.762 | 8 | −419.57639 |  | 0.0138 |
| VASP | r2scan+rvv10 (spin) | 500 | Ag6B12O24 | 9.762 | 8 | −419.55641 |  | 0.0181 |
| VASP | r2scan+rvv10 (spin) | 500 | Ag6B12O24 | 9.762 | 10 | −419.63341 |  | 0.0546 |
| VASP | r2scan+rvv10 (spin) | 600 | Ag6B12O24 | 9.762 | 12 | −419.71757 | −0.011 | 0.0532 |
| VASP | r2scan+rvv10 (spin) | 500 | Ag5F4 | 14.809 | 14 | −114.54464 |  | 0.1505 |
| VASP | r2scan+rvv10 | 600 | Ag5F4 | 14.059 | 25 | −114.72611 | 0.001 | 0.0154 |
| VASP | r2scan+rvv10 (spin) | 500 | Ag5F4 | 14.059 | 58 | −114.65051 |  | 0.0233 |
| VASP | r2scan+rvv10 | 500 | Ag5F4 | 14.059 | 58 | −114.65052 |  | 0.0190 |
| VASP | r2scan+rvv10 (spin) | 500 | Ag5F4 | 14.059 | 58 | −114.65051 |  | 0.0199 |
| VASP | r2scan+rvv10 (spin) | 500 | Ag5F4 | 14.059 | 58 | −114.65052 |  | 0.0220 |
| VASP | r2scan+rvv10 (spin) | 500 | Ag5F4 | 14.059 | 58 | −114.65053 |  | 0.0207 |
| VASP | r2scan+rvv10 (spin) | 500 | Ag10F8 | 14.059 | 62 | −229.32188 |  | 0.0285 |
| VASP | r2scan+rvv10 | 500 | Ag5F4 | 14.059 | 69 | −114.66126 |  | 0.0291 |
| VASP | r2scan+rvv10 (spin) | 500 | Ag5F4 | 14.059 | 58 | −114.65051 |  | 0.0213 |
| VASP | r2scan+rvv10 | 600 | Ag5F4 | 14.059 | 111 | −114.73231 | −0.037 | 0.0230 |
| VASP | r2scan+rvv10 (spin) | 500 | Ag12B12O12F24 | 11.989 | 6 | −581.14119 |  | 0.1477 |
| VASP | r2scan+rvv10 | 600 | Ag12B12O12F24 | 11.343 | 5 | −581.64852 | −0.110 | 0.0361 |
| VASP | r2scan+rvv10 | 600 | Ag12B12O12F24 | 11.343 | 13 | −581.65149 | −0.009 | 0.0353 |
| VASP | r2scan+rvv10 (spin) | 500 | Ag4B12O20 | 9.296 | 8 | −357.52752 |  | 0.1297 |
| VASP | r2scan+rvv10 | 600 | Ag4B12O20 | 9.145 | 6 | −357.64767 | −0.022 | 0.0236 |
| VASP | r2scan+rvv10 | 600 | Ag4B12O20 | 9.145 | 20 | −357.65078 | −0.031 | 0.0233 |
